# A shear to the peak of the stress for F1-1: Li4MgN2O8

Its self-consistent runs, the preliminary ones and those for corrections included. Energies and band edges depend on the cutoff and k-points, and different programs and functionals share no zero. A gap that is reported also takes in k-points off these meshes
| Program | Functional | Cutoff (eV) | Cell | Å³/atom | k-points | Energy (eV) | Band edges on its mesh (eV) | Pressure (GPa) | Largest force (eV/Å) |
| --- | --- | --- | --- | --- | --- | --- | --- | --- | --- |
| Our DFT code | r2scan+rvv10 | 500 | Li16Mg4N8O32 | 9.443 | 10 | −32249.36078 | 4.0960 6.0241 | 0.002 | 0.0022 |
| Our DFT code | r2scan+rvv10 | 500 | Li16Mg4N8O32 | 9.443 | 37 | −32249.36066 | 4.0960 6.0235 | 0.002 | 0.0023 |
| Our DFT code | r2scan+rvv10 | 500 | Li16Mg4N8O32 | 9.443 | 16 | −32249.35669 | 4.0964 6.0213 | 0.003 | 0.0007 |
| Our DFT code | r2scan+rvv10 | 500 | Li16Mg4N8O32 | 9.538 | 16 | −32249.33663 | 3.9643 5.9539 | −0.538 | 0.0011 |
| Our DFT code | r2scan+rvv10 | 500 | Li16Mg4N8O32 | 9.538 | 16 | −32249.34067 | 4.0000 5.9146 | −0.555 | 0.0009 |
| Our DFT code | r2scan+rvv10 | 500 | Li16Mg4N8O32 | 9.538 | 16 | −32249.34196 | 3.9741 5.9590 | −0.476 | 0.0012 |
| Our DFT code | r2scan+rvv10 | 500 | Li16Mg4N8O32 | 9.443 | 16 | −32249.35143 | 4.0994 6.0257 | −0.016 | 0.0012 |
| Our DFT code | r2scan+rvv10 | 500 | Li16Mg4N8O32 | 9.443 | 16 | −32249.34678 | 4.0974 6.0331 | −0.004 | 0.0006 |
| Our DFT code | r2scan+rvv10 | 500 | Li16Mg4N8O32 | 9.443 | 16 | −32249.35685 | 4.0964 6.0225 | −0.000 | 0.0007 |
| Our DFT code | r2scan+rvv10 | 500 | Li16Mg4N8O32 | 9.444 | 16 | −32249.29931 | 4.0999 6.0004 | 0.008 | 0.0014 |
| Our DFT code | r2scan+rvv10 | 500 | Li16Mg4N8O32 | 9.445 | 16 | −32249.29935 | 4.0982 5.9977 | 0.001 | 0.0015 |
| Our DFT code | r2scan+rvv10 | 500 | Li16Mg4N8O32 | 9.448 | 16 | −32249.12168 | 4.1078 5.9599 | 0.026 | 0.0022 |
| Our DFT code | r2scan+rvv10 | 500 | Li16Mg4N8O32 | 9.454 | 16 | −32249.12208 | 4.0999 5.9497 | −0.002 | 0.0015 |
| Our DFT code | r2scan+rvv10 | 500 | Li16Mg4N8O32 | 9.462 | 16 | −32248.85285 | 4.1007 5.9433 | 0.021 | 0.0008 |
| Our DFT code | r2scan+rvv10 | 500 | Li16Mg4N8O32 | 9.466 | 16 | −32248.85508 | 4.0993 5.9202 | 0.007 | 0.0017 |
| Our DFT code | r2scan+rvv10 | 500 | Li16Mg4N8O32 | 9.467 | 16 | −32248.85541 | 4.0971 5.9124 | 0.000 | 0.0013 |
| Our DFT code | r2scan+rvv10 | 500 | Li16Mg4N8O32 | 9.480 | 16 | −32248.54688 | 4.0803 5.8740 | 0.035 | 0.0012 |
| Our DFT code | r2scan+rvv10 | 500 | Li16Mg4N8O32 | 9.488 | 16 | −32248.55538 | 4.0781 5.8328 | −0.028 | 0.0013 |
| Our DFT code | r2scan+rvv10 | 500 | Li16Mg4N8O32 | 9.486 | 16 | −32248.55638 | 4.0792 5.8345 | −0.009 | 0.0022 |
| Our DFT code | r2scan+rvv10 | 500 | Li16Mg4N8O32 | 9.485 | 16 | −32248.55641 | 4.0797 5.8361 | 0.003 | 0.0021 |
| Our DFT code | r2scan+rvv10 | 500 | Li16Mg4N8O32 | 9.502 | 16 | −32249.26557 | 4.0669 5.9181 | −0.352 | 0.0012 |
| Our DFT code | r2scan+rvv10 | 500 | Li16Mg4N8O32 | 9.472 | 16 | −32249.33456 | 4.0822 5.9488 | −0.193 | 0.0021 |
| Our DFT code | r2scan+rvv10 | 500 | Li16Mg4N8O32 | 9.445 | 16 | −32249.34320 | 4.0976 6.0043 | −0.003 | 0.0014 |
| Our DFT code | r2scan+rvv10 | 500 | Li16Mg4N8O32 | 9.445 | 16 | −32249.34326 | 4.0946 6.0073 | 0.000 | 0.0008 |
| Our DFT code | r2scan+rvv10 | 500 | Li16Mg4N8O32 | 9.493 | 16 | −32248.40309 | 4.0687 5.8470 | −0.004 | 0.0009 |
| Our DFT code | r2scan+rvv10 | 500 | Li16Mg4N8O32 | 9.499 | 16 | −32248.40594 | 4.0571 5.8426 | 0.011 | 0.0008 |
| Our DFT code | r2scan+rvv10 | 500 | Li16Mg4N8O32 | 9.499 | 16 | −32248.40586 | 4.0579 5.8417 | 0.002 | 0.0008 |
| Our DFT code | r2scan+rvv10 | 500 | Li16Mg4N8O32 | 9.492 | 16 | −32248.48034 | 4.0699 5.8388 | −0.008 | 0.0011 |
| Our DFT code | r2scan+rvv10 | 500 | Li16Mg4N8O32 | 9.490 | 16 | −32248.48050 | 4.0726 5.8396 | −0.002 | 0.0030 |
